# A search for the whole electrode reaction for F1-1: Si4SnPbO12

Its self-consistent runs, the preliminary ones and those for corrections included. Energies and band edges depend on the cutoff and k-points, and different programs and functionals share no zero
| Program | Functional | Cutoff (eV) | Cell | Å³/atom | k-points | Energy (eV) | Pressure (GPa) | Largest force (eV/Å) |
| --- | --- | --- | --- | --- | --- | --- | --- | --- |
| VASP | r2scan+rvv10 (spin) | 500 | Pb4O8 | 13.766 | 12 | −280.52126 |  | 0.0441 |
| VASP | r2scan+rvv10 | 600 | Pb4O8 | 13.588 | 16 | −280.52996 | −0.017 | 0.0040 |
| VASP | r2scan+rvv10 | 600 | Pb4O8 | 13.588 | 63 | −280.52738 | −0.116 | 0.0038 |
| VASP | r2scan+rvv10 (spin) | 500 | Si3O6 | 12.652 | 13 | −88.07432 |  | 0.0494 |
| VASP | r2scan+rvv10 | 600 | Si3O6 | 12.206 | 7 | −88.09408 | −0.076 | 0.0245 |
| VASP | r2scan+rvv10 | 600 | Si3O6 | 12.206 | 27 | −88.09413 | −0.072 | 0.0242 |
| VASP | r2scan+rvv10 (spin) | 500 | Sn2O4 | 12.091 | 15 | −83.33456 |  | 0.0493 |
| VASP | r2scan+rvv10 | 600 | Sn2O4 | 12.034 | 12 | −83.33603 | −0.226 | 0.0032 |
| VASP | r2scan+rvv10 | 600 | Sn2O4 | 12.034 | 42 | −83.34061 | −0.148 | 0.0051 |
| VASP | r2scan+rvv10 (spin) | 500 | Li2O1 | 7.961 | 16 | −19.90133 |  | 0.0000 |
| VASP | r2scan+rvv10 | 600 | Li2O1 | 7.968 | 10 | −19.90801 | 0.002 | 0.0000 |
| VASP | r2scan+rvv10 | 600 | Li2O1 | 7.968 | 35 | −19.90823 | 0.003 | 0.0000 |
| VASP | r2scan+rvv10 (spin) | 500 | Li30Pb8 | 19.322 | 3 | −579.78256 |  | 0.0607 |
| VASP | r2scan+rvv10 | 600 | Li30Pb8 | 19.120 | 4 | −580.10909 | 0.016 | 0.0137 |
| VASP | r2scan+rvv10 | 600 | Li30Pb8 | 19.120 | 8 | −580.08056 | −0.078 | 0.0127 |
| VASP | r2scan+rvv10 (spin) | 500 | Li30Si8 | 15.609 | 3 | −200.65384 |  | 0.0386 |
| VASP | r2scan+rvv10 | 600 | Li30Si8 | 15.679 | 4 | −200.87439 | 0.052 | 0.0097 |
| VASP | r2scan+rvv10 | 600 | Li30Si8 | 15.679 | 10 | −200.82317 | −0.058 | 0.0156 |
| VASP | r2scan+rvv10 (spin) | 500 | Li30Sn8 | 18.597 | 3 | −331.44026 |  | 0.0496 |
| VASP | r2scan+rvv10 | 600 | Li30Sn8 | 18.611 | 4 | −331.71200 | 0.066 | 0.0054 |
| VASP | r2scan+rvv10 | 600 | Li30Sn8 | 18.611 | 8 | −331.67468 | −0.028 | 0.0121 |
| VASP | r2scan+rvv10 (spin) | 500 | Li7Pb2 | 18.261 | 7 | −142.82864 |  | 0.0860 |
| VASP | r2scan+rvv10 | 600 | Li7Pb2 | 18.222 | 12 | −143.01987 | 0.020 | 0.0059 |
| VASP | r2scan+rvv10 | 600 | Li7Pb2 | 18.222 | 44 | −142.94911 | −0.068 | 0.0198 |
| VASP | r2scan+rvv10 (spin) | 500 | Li26Si8 | 15.489 | 6 | −184.05592 |  | 0.1168 |
| VASP | r2scan+rvv10 | 600 | Li26Si8 | 15.525 | 8 | −184.28201 | 0.025 | 0.0227 |
| VASP | r2scan+rvv10 | 600 | Li26Si8 | 15.525 | 24 | −184.24967 | −0.074 | 0.0499 |
